# A comparison of methods: V2CrGeF20 (part 1 of 2)

The nominal charges in V2CrGeF20 are V +5, Cr +6, Ge +4 and F -1.

VASP's OUTCAR for polymorph F1, relaxed in r2SCAN+D3(BJ)
  FREE ENERGIE OF THE ION-ELECTRON SYSTEM (eV)
  ---------------------------------------------------
  free  energy   TOTEN  =      -376.52165817 eV
  energy  without entropy=     -376.52165817  energy(sigma->0) =     -376.52165817
 Edisp (eV)   -1.77967
  in kB      -6.92441    -6.78323    -7.13865     0.14437     0.24134     0.07405
  external pressure =       -6.95 kB  Pullay stress =        0.00 kB
 VOLUME and BASIS-vectors are now :
 -----------------------------------------------------------------------------
  energy-cutoff  :      600.00
  volume of cell :      661.29
      direct lattice vectors                 reciprocal lattice vectors
     5.367606653 -0.003500649  0.000305821     0.186332607  0.048599187  0.032666313
    -2.385535352  9.154997383 -0.012931119     0.000069106  0.109301966  0.038230053
    -1.132486718 -4.709207339 13.465947249    -0.000004165  0.000103857  0.074297363
  length of vectors
     5.367607804  9.460704160 14.310516945     0.195317202  0.115794912  0.074297435

VASP's OUTCAR for polymorph F1, relaxed in r2SCAN+D4
  FREE ENERGIE OF THE ION-ELECTRON SYSTEM (eV)
  ---------------------------------------------------
  free  energy   TOTEN  =      -376.42130468 eV
  energy  without entropy=     -376.42130468  energy(sigma->0) =     -376.42130468
  Edisp (eV):   -1.66280
  in kB      -7.13431    -8.09330    -7.87910     0.21121     0.15847     0.07771
  external pressure =       -7.70 kB  Pullay stress =        0.00 kB
 VOLUME and BASIS-vectors are now :
 -----------------------------------------------------------------------------
  energy-cutoff  :      600.00
  volume of cell :      669.13
      direct lattice vectors                 reciprocal lattice vectors
     5.368159778 -0.006457265  0.000471509     0.186338900  0.048367208  0.032519721
    -2.390763096  9.220834554 -0.015186425     0.000127223  0.108545751  0.038076783
    -1.129639117 -4.744863883 13.529991038    -0.000006351  0.000120149  0.073951484
  length of vectors
     5.368163682  9.525742422 14.382297288     0.195241145  0.115030594  0.073951582

VASP's OUTCAR for polymorph F1, relaxed in r2SCAN+rVV10
  FREE ENERGIE OF THE ION-ELECTRON SYSTEM (eV)
  ---------------------------------------------------
  free  energy   TOTEN  =      -361.23210825 eV
  energy  without entropy=     -361.23210825  energy(sigma->0) =     -361.23210825
  in kB      -7.38039    -6.70028    -6.81447    -0.18763    -0.19368    -0.05724
  external pressure =       -6.97 kB  Pullay stress =        0.00 kB
 VOLUME and BASIS-vectors are now :
 -----------------------------------------------------------------------------
  energy-cutoff  :      600.00
  volume of cell :      638.79
      direct lattice vectors                 reciprocal lattice vectors
     5.345510323  0.009706311 -0.017550130     0.187089169  0.049603863  0.032396051
    -2.386241511  9.004056812 -0.006051996    -0.000075392  0.111066922  0.038463590
    -1.079671383 -4.598356759 13.276034267     0.000247286  0.000116204  0.075384058
  length of vectors
     5.345547945  9.314892605 14.091261868     0.196245776  0.117538567  0.075384553

VASP's OUTCAR for polymorph S339, relaxed in r2SCAN+D3(BJ)
  FREE ENERGIE OF THE ION-ELECTRON SYSTEM (eV)
  ---------------------------------------------------
  free  energy   TOTEN  =      -375.81070858 eV
  energy  without entropy=     -375.81070858  energy(sigma->0) =     -375.81070858
 Edisp (eV)   -1.72695
  in kB      -6.55354    -6.59982    -6.53967     0.09894     0.00990     0.02162
  external pressure =       -6.56 kB  Pullay stress =        0.00 kB
 VOLUME and BASIS-vectors are now :
 -----------------------------------------------------------------------------
  energy-cutoff  :      600.00
  volume of cell :      691.14
      direct lattice vectors                 reciprocal lattice vectors
     5.257107683 -0.002213050 -0.000033387     0.190196025 -0.053757317 -0.001434246
     2.541854082  8.992900675  0.011385478     0.000046615  0.111227015 -0.032672225
     1.324150297  4.294774491 14.622716011     0.000000398 -0.000086726  0.068412184
  length of vectors
     5.257108149  9.345234847 15.297786946     0.197652306  0.115926379  0.068412239

VASP's OUTCAR for polymorph S339, relaxed in r2SCAN+D4
  FREE ENERGIE OF THE ION-ELECTRON SYSTEM (eV)
  ---------------------------------------------------
  free  energy   TOTEN  =      -375.74705543 eV
  energy  without entropy=     -375.74705543  energy(sigma->0) =     -375.74705543
  Edisp (eV):   -1.65408
  in kB      -6.83781    -6.23796    -6.54742    -0.04022     0.01856    -0.05261
  external pressure =       -6.54 kB  Pullay stress =        0.00 kB
 VOLUME and BASIS-vectors are now :
 -----------------------------------------------------------------------------
  energy-cutoff  :      600.00
  volume of cell :      694.86
      direct lattice vectors                 reciprocal lattice vectors
     5.264790605 -0.001016499  0.001260549     0.189931066 -0.053699419 -0.001489077
     2.547604074  9.010414994  0.010142624     0.000029235  0.111011090 -0.032582551
     1.330637351  4.300076581 14.651863555    -0.000016361 -0.000072227  0.068273387
  length of vectors
     5.264790855  9.363651411 15.327699109     0.197382002  0.115693931  0.068273427

VASP's OUTCAR for polymorph S339, relaxed in r2SCAN+rVV10
  FREE ENERGIE OF THE ION-ELECTRON SYSTEM (eV)
  ---------------------------------------------------
  free  energy   TOTEN  =      -360.39360548 eV
  energy  without entropy=     -360.39360548  energy(sigma->0) =     -360.39360548
  in kB      -7.55545    -7.34409    -7.43452    -0.00171     0.00243    -0.00726
  external pressure =       -7.44 kB  Pullay stress =        0.00 kB
 VOLUME and BASIS-vectors are now :
 -----------------------------------------------------------------------------
  energy-cutoff  :      600.00
  volume of cell :      669.22
      direct lattice vectors                 reciprocal lattice vectors
     5.222251261  0.015172043  0.033247082     0.191647726 -0.054101363 -0.000353479
     2.502937774  8.866202131  0.024658229    -0.000119458  0.112912706 -0.032763085
     1.212923561  4.202049946 14.477267342    -0.000439916 -0.000068073  0.069130424
  length of vectors
     5.222379132  9.212754515 15.123480981     0.199137976  0.117570035  0.069131857

VASP's OUTCAR for polymorph F2, relaxed in r2SCAN+D3(BJ)
  FREE ENERGIE OF THE ION-ELECTRON SYSTEM (eV)
  ---------------------------------------------------
  free  energy   TOTEN  =      -376.44683305 eV
  energy  without entropy=     -376.44683305  energy(sigma->0) =     -376.44683305
 Edisp (eV)   -1.72564
  in kB      -6.43874    -6.50679    -6.50576    -0.06630    -0.06870     0.03552
  external pressure =       -6.48 kB  Pullay stress =        0.00 kB
 VOLUME and BASIS-vectors are now :
 -----------------------------------------------------------------------------
  energy-cutoff  :      600.00
  volume of cell :      680.45
      direct lattice vectors                 reciprocal lattice vectors
     5.405077467 -0.000744066 -0.001083147     0.185002803 -0.000001255 -0.042023505
     0.001239396 10.673344994  0.005137491     0.000005666  0.093708717 -0.036100761
     2.679629289  4.544400927 11.796570282     0.000016984 -0.000040811  0.084782265
  length of vectors
     5.405077627 10.673346302 12.922502209     0.189715608  0.100422052  0.084782277

VASP's OUTCAR for polymorph F2, relaxed in r2SCAN+D4
  FREE ENERGIE OF THE ION-ELECTRON SYSTEM (eV)
  ---------------------------------------------------
  free  energy   TOTEN  =      -376.35682892 eV
  energy  without entropy=     -376.35682892  energy(sigma->0) =     -376.35682892
  Edisp (eV):   -1.62531
  in kB      -6.49326    -6.33772    -6.41330    -0.00745    -0.03481     0.01535
  external pressure =       -6.41 kB  Pullay stress =        0.00 kB
 VOLUME and BASIS-vectors are now :
 -----------------------------------------------------------------------------
  energy-cutoff  :      600.00
  volume of cell :      684.48
      direct lattice vectors                 reciprocal lattice vectors
     5.408266486 -0.000472145  0.000581548     0.184906648 -0.000002246 -0.042007099
     0.001771250 10.711617496  0.007224022     0.000012029  0.093380897 -0.036056460
     2.685027729  4.563118763 11.818698250    -0.000009106 -0.000057078  0.084635793
  length of vectors
     5.408266538 10.711620079 12.950407525     0.189618208  0.100100252  0.084635813

VASP's OUTCAR for polymorph F2, relaxed in r2SCAN+rVV10
  FREE ENERGIE OF THE ION-ELECTRON SYSTEM (eV)
  ---------------------------------------------------
  free  energy   TOTEN  =      -361.11013760 eV
  energy  without entropy=     -361.11013760  energy(sigma->0) =     -361.11013760
  in kB      -6.82034    -6.96893    -6.87320     0.02572    -0.01149     0.07958
  external pressure =       -6.89 kB  Pullay stress =        0.00 kB
 VOLUME and BASIS-vectors are now :
 -----------------------------------------------------------------------------
  energy-cutoff  :      600.00
  volume of cell :      656.68
      direct lattice vectors                 reciprocal lattice vectors
     5.384836758 -0.000715404 -0.002073245     0.185690149 -0.000205228 -0.042789014
     0.004062367 10.500779881 -0.032735450    -0.000001577  0.095115939 -0.036916135
     2.677599843  4.501546633 11.598305670     0.000033188  0.000268422  0.086107648
  length of vectors
     5.384837205 10.500831692 12.726121067     0.190556483  0.102028638  0.086108073

VASP's OUTCAR for polymorph S168, relaxed in r2SCAN+D3(BJ)
  FREE ENERGIE OF THE ION-ELECTRON SYSTEM (eV)
  ---------------------------------------------------
  free  energy   TOTEN  =      -376.17455985 eV
  energy  without entropy=     -376.17455985  energy(sigma->0) =     -376.17455985
 Edisp (eV)   -1.74976
  in kB      -6.66844    -7.02222    -6.52766    -0.06857    -0.10864    -0.07841
  external pressure =       -6.74 kB  Pullay stress =        0.00 kB
 VOLUME and BASIS-vectors are now :
 -----------------------------------------------------------------------------
  energy-cutoff  :      600.00
  volume of cell :      675.49
      direct lattice vectors                 reciprocal lattice vectors
     5.404786068  0.014135462 -0.003467209     0.185149267 -0.054848698 -0.023976960
     2.685633704  9.056648938  0.020757757    -0.000293295  0.110518272 -0.006624331
     2.035399683  0.833229690 13.811225322     0.000046921 -0.000179874  0.072408809
  length of vectors
     5.404805664  9.446478141 13.985244670     0.194585522  0.110717009  0.072409047

VASP's OUTCAR for polymorph S168, relaxed in r2SCAN+D4
  FREE ENERGIE OF THE ION-ELECTRON SYSTEM (eV)
  ---------------------------------------------------
  free  energy   TOTEN  =      -376.09258174 eV
  energy  without entropy=     -376.09258174  energy(sigma->0) =     -376.09258174
  Edisp (eV):   -1.64893
  in kB      -7.66798    -7.89697    -7.27541    -0.16693    -0.00293    -0.11594
  external pressure =       -7.61 kB  Pullay stress =        0.00 kB
 VOLUME and BASIS-vectors are now :
 -----------------------------------------------------------------------------
  energy-cutoff  :      600.00
  volume of cell :      685.15
      direct lattice vectors                 reciprocal lattice vectors
     5.411383938  0.034686840 -0.013086607     0.185092033 -0.055123679 -0.023536391
     2.722789069  9.136459585  0.014076007    -0.000718896  0.109675942 -0.006564902
     2.016586980  0.844132116 13.881589376     0.000175221 -0.000163179  0.072022329
  length of vectors
     5.411510931  9.533555066 14.052676104     0.194554986  0.109874597  0.072022727

VASP's OUTCAR for polymorph S168, relaxed in r2SCAN+rVV10
  FREE ENERGIE OF THE ION-ELECTRON SYSTEM (eV)
  ---------------------------------------------------
  free  energy   TOTEN  =      -360.81617944 eV
  energy  without entropy=     -360.81617944  energy(sigma->0) =     -360.81617944
  in kB      -6.48895    -6.27756    -6.57706     0.11195    -0.00802    -0.09113
  external pressure =       -6.45 kB  Pullay stress =        0.00 kB
 VOLUME and BASIS-vectors are now :
 -----------------------------------------------------------------------------
  energy-cutoff  :      600.00
  volume of cell :      647.90
      direct lattice vectors                 reciprocal lattice vectors
     5.378549046  0.004464110 -0.019071059     0.185881033 -0.055479588 -0.025033423
     2.641867892  8.875594769 -0.053576834    -0.000118399  0.112661371 -0.007020240
     2.079610470  0.847381808 13.563776518     0.000260886  0.000367006  0.073662852
  length of vectors
     5.378584710  9.260589557 13.748413329     0.195592473  0.112879946  0.073664228

VASP's OUTCAR for polymorph F3, relaxed in r2SCAN+D3(BJ)
  FREE ENERGIE OF THE ION-ELECTRON SYSTEM (eV)
  ---------------------------------------------------
  free  energy   TOTEN  =      -376.41127004 eV
  energy  without entropy=     -376.41127004  energy(sigma->0) =     -376.41127004
 Edisp (eV)   -1.72124
  in kB      -6.38869    -6.44708    -6.15266    -0.00740    -0.16917    -0.05595
  external pressure =       -6.33 kB  Pullay stress =        0.00 kB
 VOLUME and BASIS-vectors are now :
 -----------------------------------------------------------------------------
  energy-cutoff  :      600.00
  volume of cell :      693.39
      direct lattice vectors                 reciprocal lattice vectors
     5.409977623  0.000399717 -0.000597749     0.184848236  0.000041570  0.041547670
    -0.004580789 10.655731736  0.009718803    -0.000003624  0.093818901  0.029935838
    -2.701949378 -3.837049598 12.024984417     0.000009192 -0.000075824  0.083138062
  length of vectors
     5.409977671 10.655737152 12.908281462     0.189459972  0.098479138  0.083138097

VASP's OUTCAR for polymorph F3, relaxed in r2SCAN+D4
  FREE ENERGIE OF THE ION-ELECTRON SYSTEM (eV)
  ---------------------------------------------------
  free  energy   TOTEN  =      -376.32147668 eV
  energy  without entropy=     -376.32147668  energy(sigma->0) =     -376.32147668
  Edisp (eV):   -1.62652
  in kB      -6.58968    -6.49102    -6.69438     0.02312    -0.04776     0.01339
  external pressure =       -6.59 kB  Pullay stress =        0.00 kB
 VOLUME and BASIS-vectors are now :
 -----------------------------------------------------------------------------
  energy-cutoff  :      600.00
  volume of cell :      694.95
      direct lattice vectors                 reciprocal lattice vectors
     5.409435808  0.003395893 -0.001694637     0.184875202 -0.000033037  0.041557385
     0.001237465 10.673712872  0.002980253    -0.000049419  0.093679747  0.029975510
    -2.706183252 -3.852644899 12.035860676     0.000026042 -0.000023201  0.083083472
  length of vectors
     5.409437139 10.673713359 12.923940681     0.189488410  0.098358674  0.083083479

VASP's OUTCAR for polymorph F3, relaxed in r2SCAN+rVV10
  FREE ENERGIE OF THE ION-ELECTRON SYSTEM (eV)
  ---------------------------------------------------
  free  energy   TOTEN  =      -361.08389847 eV
  energy  without entropy=     -361.08389847  energy(sigma->0) =     -361.08389847
  in kB      -6.59010    -6.49607    -6.55211    -0.01956     0.02319     0.02188
  external pressure =       -6.55 kB  Pullay stress =        0.00 kB
 VOLUME and BASIS-vectors are now :
 -----------------------------------------------------------------------------
  energy-cutoff  :      600.00
  volume of cell :      667.91
      direct lattice vectors                 reciprocal lattice vectors
     5.394480695  0.002949996 -0.000932288     0.185381892  0.000111285  0.042225346
    -0.011066223 10.474514803  0.020978322    -0.000046862  0.095408200  0.030740025
    -2.688501643 -3.807523871 11.813360820     0.000014713 -0.000169418  0.084598660
  length of vectors
     5.394481582 10.474541656 12.699636726     0.190130056  0.100238097  0.084598831

VASP's OUTCAR for polymorph S488, relaxed in r2SCAN+D3(BJ)
  FREE ENERGIE OF THE ION-ELECTRON SYSTEM (eV)
  ---------------------------------------------------
  free  energy   TOTEN  =      -374.19861208 eV
  energy  without entropy=     -374.19861208  energy(sigma->0) =     -374.19861208
 Edisp (eV)   -1.83425
  in kB      -7.11947    -7.25132    -7.07636    -0.02160     0.00184     0.03404
  external pressure =       -7.15 kB  Pullay stress =        0.00 kB
 VOLUME and BASIS-vectors are now :
 -----------------------------------------------------------------------------
  energy-cutoff  :      600.00
  volume of cell :      658.48
      direct lattice vectors                 reciprocal lattice vectors
     5.027761021  0.004009057  0.009587526     0.198885194  0.000883131  0.005135347
    -0.023102196  5.226883605 -0.004155489    -0.000170676  0.191325388  0.009500046
    -0.641446803 -1.244721615 25.056442429    -0.000076129  0.000031392  0.039909506
  length of vectors
     5.027771760  5.226936311 25.095539306     0.198953442  0.191561176  0.039909591

VASP's OUTCAR for polymorph S488, relaxed in r2SCAN+D4
  FREE ENERGIE OF THE ION-ELECTRON SYSTEM (eV)
  ---------------------------------------------------
  free  energy   TOTEN  =      -374.11563334 eV
  energy  without entropy=     -374.11563334  energy(sigma->0) =     -374.11563334
  Edisp (eV):   -1.75301
  in kB      -6.90488    -6.95905    -7.01241    -0.01522     0.01459     0.09548
  external pressure =       -6.96 kB  Pullay stress =        0.00 kB
 VOLUME and BASIS-vectors are now :
 -----------------------------------------------------------------------------
  energy-cutoff  :      600.00
  volume of cell :      656.90
      direct lattice vectors                 reciprocal lattice vectors
     5.029041452  0.005352332  0.012983607     0.198831227  0.000828945  0.005012477
    -0.021701981  5.224048452 -0.003076235    -0.000228210  0.191427055  0.009480809
    -0.625146834 -1.239057653 25.002770298    -0.000103278  0.000023122  0.039994132
  length of vectors
     5.029061060  5.224094435 25.041257856     0.198896126  0.191661826  0.039994272

VASP's OUTCAR for polymorph S488, relaxed in r2SCAN+rVV10
  FREE ENERGIE OF THE ION-ELECTRON SYSTEM (eV)
  ---------------------------------------------------
  free  energy   TOTEN  =      -358.84413564 eV
  energy  without entropy=     -358.84413564  energy(sigma->0) =     -358.84413564
  in kB      -8.01378    -8.23964    -7.76854     0.12944    -0.05888     0.06491
  external pressure =       -8.01 kB  Pullay stress =        0.00 kB
 VOLUME and BASIS-vectors are now :
 -----------------------------------------------------------------------------
  energy-cutoff  :      600.00
  volume of cell :      635.47
      direct lattice vectors                 reciprocal lattice vectors
     4.967633859 -0.005681313 -0.012403027     0.201316769  0.000793258  0.005118845
    -0.020977950  5.203933637  0.018588020     0.000245237  0.192126824  0.010216335
    -0.619810380 -1.306178022 24.578660212     0.000101404 -0.000144899  0.040680557
  length of vectors
     4.967652592  5.204009116 24.621145459     0.201383398  0.192398415  0.040680941

VASP's OUTCAR for polymorph S232, relaxed in r2SCAN+D3(BJ)
  FREE ENERGIE OF THE ION-ELECTRON SYSTEM (eV)
  ---------------------------------------------------
  free  energy   TOTEN  =      -376.12941421 eV
  energy  without entropy=     -376.12941421  energy(sigma->0) =     -376.12941421
 Edisp (eV)   -1.75247
  in kB      -7.34510    -6.62541    -7.41400    -0.04619    -0.19384    -0.10139
  external pressure =       -7.13 kB  Pullay stress =        0.00 kB
 VOLUME and BASIS-vectors are now :
 -----------------------------------------------------------------------------
  energy-cutoff  :      600.00
  volume of cell :      673.47
      direct lattice vectors                 reciprocal lattice vectors
     5.183040464  0.005432743  0.001428206     0.192993731 -0.051069543 -0.011812937
     2.471873123  9.341219525  0.000355688    -0.000104569  0.107081134 -0.027839940
     1.809414806  3.619326442 13.914267458    -0.000019807  0.000002505  0.071870602
  length of vectors
     5.183043508  9.662739729 14.490698559     0.199985560  0.110641053  0.071870604

VASP's OUTCAR for polymorph S232, relaxed in r2SCAN+D4
  FREE ENERGIE OF THE ION-ELECTRON SYSTEM (eV)
  ---------------------------------------------------
  free  energy   TOTEN  =      -376.05351207 eV
  energy  without entropy=     -376.05351207  energy(sigma->0) =     -376.05351207
  Edisp (eV):   -1.67775
  in kB      -6.77635    -6.68752    -6.90439    -0.00685    -0.05342    -0.01043
  external pressure =       -6.79 kB  Pullay stress =        0.00 kB
 VOLUME and BASIS-vectors are now :
 -----------------------------------------------------------------------------
  energy-cutoff  :      600.00
  volume of cell :      672.07
      direct lattice vectors                 reciprocal lattice vectors
     5.178840851  0.010845312  0.002004839     0.193205374 -0.051271709 -0.011885327
     2.479541449  9.344870775 -0.005617173    -0.000213416  0.107050489 -0.027806273
     1.813241144  3.612266362 13.892832631    -0.000027967  0.000050682  0.071970034
  length of vectors
     5.178852594  9.668234955 14.468832373     0.200245764  0.110603081  0.071970057

VASP's OUTCAR for polymorph S232, relaxed in r2SCAN+rVV10
  FREE ENERGIE OF THE ION-ELECTRON SYSTEM (eV)
  ---------------------------------------------------
  free  energy   TOTEN  =      -360.77347019 eV
  energy  without entropy=     -360.77347019  energy(sigma->0) =     -360.77347019
  in kB      -7.45376    -7.65602    -7.76319     0.05060     0.04729    -0.01241
  external pressure =       -7.62 kB  Pullay stress =        0.00 kB
 VOLUME and BASIS-vectors are now :
 -----------------------------------------------------------------------------
  energy-cutoff  :      600.00
  volume of cell :      649.23
      direct lattice vectors                 reciprocal lattice vectors
     5.141602458 -0.031220393 -0.015476381     0.194132480 -0.052861540 -0.012768289
     2.498381429  9.164624468  0.043923117     0.000579457  0.109089321 -0.027556529
     1.850016860  3.468317523 13.769092963     0.000216355 -0.000407409  0.072699978
  length of vectors
     5.141720536  9.499167366 14.319207724     0.201605534  0.112517457  0.072701442

VASP's OUTCAR for polymorph S533, relaxed in r2SCAN+D3(BJ)
  FREE ENERGIE OF THE ION-ELECTRON SYSTEM (eV)
  ---------------------------------------------------
  free  energy   TOTEN  =      -374.15738624 eV
  energy  without entropy=     -374.15738624  energy(sigma->0) =     -374.15738624
 Edisp (eV)   -1.83991
  in kB      -6.65632    -6.30990    -6.68743    -0.01454     0.12246     0.06394
  external pressure =       -6.55 kB  Pullay stress =        0.00 kB
 VOLUME and BASIS-vectors are now :
 -----------------------------------------------------------------------------
  energy-cutoff  :      600.00
  volume of cell :      655.27
      direct lattice vectors                 reciprocal lattice vectors
     5.084315905 -0.000623201 -0.003360674     0.196694249  0.001009506  0.016386456
    -0.026673277  5.187177056  0.000609792     0.000032374  0.192781697  0.013229146
    -2.061242605 -1.704720149 24.847074365     0.000026603 -0.000004595  0.040248079
  length of vectors
     5.084317054  5.187245670 24.990636174     0.197378222  0.193235075  0.040248088

VASP's OUTCAR for polymorph S533, relaxed in r2SCAN+D4
  FREE ENERGIE OF THE ION-ELECTRON SYSTEM (eV)
  ---------------------------------------------------
  free  energy   TOTEN  =      -374.06934168 eV
  energy  without entropy=     -374.06934168  energy(sigma->0) =     -374.06934168
  Edisp (eV):   -1.74686
  in kB      -7.15597    -6.28502    -6.38690     0.02548     0.03777     0.08300
  external pressure =       -6.61 kB  Pullay stress =        0.00 kB
 VOLUME and BASIS-vectors are now :
 -----------------------------------------------------------------------------
  energy-cutoff  :      600.00
  volume of cell :      658.72
      direct lattice vectors                 reciprocal lattice vectors
     5.093491426 -0.000039391 -0.000053646     0.196329163  0.000986094  0.016221995
    -0.026120500  5.193253813  0.000442611     0.000001628  0.192556388  0.013204554
    -2.049026411 -1.707668836 24.902459512     0.000000423 -0.000003420  0.040156476
  length of vectors
     5.093491426  5.193319521 25.044902313     0.197000675  0.193008608  0.040156476

VASP's OUTCAR for polymorph S533, relaxed in r2SCAN+rVV10
  FREE ENERGIE OF THE ION-ELECTRON SYSTEM (eV)
  ---------------------------------------------------
  free  energy   TOTEN  =      -358.80269571 eV
  energy  without entropy=     -358.80269571  energy(sigma->0) =     -358.80269571
  in kB      -7.58258    -7.37550    -7.33346    -0.05074     0.08284     0.04744
  external pressure =       -7.43 kB  Pullay stress =        0.00 kB
 VOLUME and BASIS-vectors are now :
 -----------------------------------------------------------------------------
  energy-cutoff  :      600.00
  volume of cell :      636.70
      direct lattice vectors                 reciprocal lattice vectors
     5.030046437 -0.004285279 -0.021802158     0.198873704  0.000730012  0.015633148
    -0.021228758  5.167435717  0.028756422     0.000227703  0.193439754  0.014512987
    -1.918695935 -1.835423933 24.493982412     0.000176751 -0.000226452  0.040823231
  length of vectors
     5.030095512  5.167559335 24.637478555     0.199488542  0.193983548  0.040824241

VASP's OUTCAR for polymorph S580, relaxed in r2SCAN+D3(BJ)
  FREE ENERGIE OF THE ION-ELECTRON SYSTEM (eV)
  ---------------------------------------------------
  free  energy   TOTEN  =      -374.09093982 eV
  energy  without entropy=     -374.09093982  energy(sigma->0) =     -374.09093982
 Edisp (eV)   -1.82397
  in kB      -8.18739    -7.35226    -7.34748    -0.02278     0.05674    -0.03421
  external pressure =       -7.63 kB  Pullay stress =        0.00 kB
 VOLUME and BASIS-vectors are now :
 -----------------------------------------------------------------------------
  energy-cutoff  :      600.00
  volume of cell :      662.09
      direct lattice vectors                 reciprocal lattice vectors
     5.108138905  0.000627750 -0.006207350     0.195748767 -0.001139001 -0.014309404
     0.029654834  5.192297596 -0.007626778    -0.000034823  0.192579680 -0.009181005
     1.831451669  1.190222607 24.959022902     0.000048672  0.000058564  0.040059307
  length of vectors
     5.108142715  5.192387881 25.054414167     0.196274390  0.192798406  0.040059379

VASP's OUTCAR for polymorph S580, relaxed in r2SCAN+D4
  FREE ENERGIE OF THE ION-ELECTRON SYSTEM (eV)
  ---------------------------------------------------
  free  energy   TOTEN  =      -374.00847550 eV
  energy  without entropy=     -374.00847550  energy(sigma->0) =     -374.00847550
  Edisp (eV):   -1.73987
  in kB      -8.00081    -7.12693    -7.23808    -0.05434     0.00276     0.00342
  external pressure =       -7.46 kB  Pullay stress =        0.00 kB
 VOLUME and BASIS-vectors are now :
 -----------------------------------------------------------------------------
  energy-cutoff  :      600.00
  volume of cell :      662.31
      direct lattice vectors                 reciprocal lattice vectors
     5.111612615  0.000895121 -0.006581725     0.195614769 -0.001153450 -0.014299183
     0.029948290  5.191724841 -0.009096166    -0.000045483  0.192598481 -0.009129833
     1.830975645  1.183269273 24.952547159     0.000051581  0.000069905  0.040068969
  length of vectors
     5.111616931  5.191819187 25.047598841     0.196140090  0.192814757  0.040069063

VASP's OUTCAR for polymorph S580, relaxed in r2SCAN+rVV10
  FREE ENERGIE OF THE ION-ELECTRON SYSTEM (eV)
  ---------------------------------------------------
  free  energy   TOTEN  =      -358.73795568 eV
  energy  without entropy=     -358.73795568  energy(sigma->0) =     -358.73795568
  in kB      -7.01485    -7.10617    -7.03425    -0.05096    -0.11122     0.02429
  external pressure =       -7.05 kB  Pullay stress =        0.00 kB
 VOLUME and BASIS-vectors are now :
 -----------------------------------------------------------------------------
  energy-cutoff  :      600.00
  volume of cell :      634.07
      direct lattice vectors                 reciprocal lattice vectors
     5.044371281  0.003659569  0.025767987     0.198312474 -0.000963824 -0.013901824
     0.024916862  5.164350723 -0.002604151    -0.000090402  0.193630677 -0.009802286
     1.712794041  1.233376588 24.347860702    -0.000209889  0.000021730  0.041085034
  length of vectors
     5.044438422  5.164411488 24.439173513     0.198801477  0.193878653  0.041085576

VASP's OUTCAR for polymorph F1-16, relaxed in r2SCAN+D3(BJ)
  FREE ENERGIE OF THE ION-ELECTRON SYSTEM (eV)
  ---------------------------------------------------
  free  energy   TOTEN  =      -376.28138266 eV
  energy  without entropy=     -376.28138266  energy(sigma->0) =     -376.28138266
 Edisp (eV)   -1.77012
  in kB      -5.39134    -5.42442    -6.03885    -0.00207    -0.10158    -0.02165
  external pressure =       -5.62 kB  Pullay stress =        0.00 kB
 VOLUME and BASIS-vectors are now :
 -----------------------------------------------------------------------------
  energy-cutoff  :      600.00
  volume of cell :      667.47
      direct lattice vectors                 reciprocal lattice vectors
     5.401113313  0.007332466  0.001496830     0.185200892 -0.034445771 -0.025675608
     1.710526320  9.202742397 -0.007967022    -0.000139356  0.108663661 -0.029458240
     2.539527512  3.643888966 13.429329516    -0.000020725  0.000068305  0.074449267
  length of vectors
     5.401118498  9.360364918 14.144752315     0.190118696  0.112585961  0.074449301

VASP's OUTCAR for polymorph F1-16, relaxed in r2SCAN+D4
  FREE ENERGIE OF THE ION-ELECTRON SYSTEM (eV)
  ---------------------------------------------------
  free  energy   TOTEN  =      -376.20515692 eV
  energy  without entropy=     -376.20515692  energy(sigma->0) =     -376.20515692
  Edisp (eV):   -1.67348
  in kB      -6.19933    -6.26584    -6.82718     0.02900    -0.14808    -0.11443
  external pressure =       -6.43 kB  Pullay stress =        0.00 kB
 VOLUME and BASIS-vectors are now :
 -----------------------------------------------------------------------------
  energy-cutoff  :      600.00
  volume of cell :      673.62
      direct lattice vectors                 reciprocal lattice vectors
     5.404298425  0.008175546  0.001396163     0.185096360 -0.034273262 -0.025614703
     1.712944328  9.258584170 -0.010233259    -0.000155803  0.108004252 -0.029357181
     2.541333926  3.663066232 13.462831373    -0.000019314  0.000085650  0.074258922
  length of vectors
     5.404304789  9.415713665 14.181828546     0.189977451  0.111923130  0.074258974

VASP's OUTCAR for polymorph F1-16, relaxed in r2SCAN+rVV10
  FREE ENERGIE OF THE ION-ELECTRON SYSTEM (eV)
  ---------------------------------------------------
  free  energy   TOTEN  =      -360.95025030 eV
  energy  without entropy=     -360.95025030  energy(sigma->0) =     -360.95025030
  in kB      -7.23345    -6.88990    -6.66385    -0.03330    -0.16926    -0.17400
  external pressure =       -6.93 kB  Pullay stress =        0.00 kB
 VOLUME and BASIS-vectors are now :
 -----------------------------------------------------------------------------
  energy-cutoff  :      600.00
  volume of cell :      650.45
      direct lattice vectors                 reciprocal lattice vectors
     5.388256910  0.210816105 -0.028413494     0.184200940  0.041979378  0.048283972
    -2.048426149  8.987234361  0.000901145    -0.004159457  0.110317906  0.029724218
    -2.653055790 -3.692012150 13.331209350     0.000392878  0.000082016  0.075112850
  length of vectors
     5.392454292  9.217723795 14.085126960     0.194996401  0.114327908  0.075113922

VASP's OUTCAR for polymorph S609, relaxed in r2SCAN+D3(BJ)
  FREE ENERGIE OF THE ION-ELECTRON SYSTEM (eV)
  ---------------------------------------------------
  free  energy   TOTEN  =      -187.03058898 eV
  energy  without entropy=     -187.03058898  energy(sigma->0) =     -187.03058898
 Edisp (eV)   -0.90481
  in kB      -5.66253    -5.68629    -5.54366    -0.04091     0.01339     0.02971
  external pressure =       -5.63 kB  Pullay stress =        0.00 kB
 VOLUME and BASIS-vectors are now :
 -----------------------------------------------------------------------------
  energy-cutoff  :      600.00
  volume of cell :      331.93
      direct lattice vectors                 reciprocal lattice vectors
     4.997526579 -0.002231659  0.024535795     0.200235320  0.000079129 -0.027761868
     0.000903388  5.199622280  0.021336091     0.000243328  0.192453164 -0.032057265
     1.772601337  2.128400933 12.791135308    -0.000384495 -0.000321171  0.078285868
  length of vectors
     4.997587307  5.199666134 13.087602855     0.202150714  0.195104966  0.078287471

VASP's OUTCAR for polymorph S609, relaxed in r2SCAN+D4
  FREE ENERGIE OF THE ION-ELECTRON SYSTEM (eV)
  ---------------------------------------------------
  free  energy   TOTEN  =      -186.99082736 eV
  energy  without entropy=     -186.99082736  energy(sigma->0) =     -186.99082736
  Edisp (eV):   -0.85708
  in kB      -7.61209    -7.48415    -7.71914     0.10337     0.04910     0.21314
  external pressure =       -7.61 kB  Pullay stress =        0.00 kB
 VOLUME and BASIS-vectors are now :
 -----------------------------------------------------------------------------
  energy-cutoff  :      600.00
  volume of cell :      335.19
      direct lattice vectors                 reciprocal lattice vectors
     5.005701040 -0.002123137  0.009943863     0.199825840  0.000009332 -0.026990893
     0.001022012  5.206972829  0.009366694     0.000143858  0.192106624 -0.031400639
     1.737929531  2.101930820 12.867408378    -0.000154529 -0.000139849  0.077759443
  length of vectors
     5.005711367  5.206981354 13.153277561     0.201640459  0.194656045  0.077759723

VASP's OUTCAR for polymorph S609, relaxed in r2SCAN+rVV10
  FREE ENERGIE OF THE ION-ELECTRON SYSTEM (eV)
  ---------------------------------------------------
  free  energy   TOTEN  =      -179.33272464 eV
  energy  without entropy=     -179.33272464  energy(sigma->0) =     -179.33272464
  in kB      -7.53685    -7.02513    -7.71889     0.13439    -0.12253     0.11916
  external pressure =       -7.43 kB  Pullay stress =        0.00 kB
 VOLUME and BASIS-vectors are now :
 -----------------------------------------------------------------------------
  energy-cutoff  :      600.00
  volume of cell :      325.23
      direct lattice vectors                 reciprocal lattice vectors
     4.947858565 -0.002840454  0.011097375     0.202166855 -0.000114346 -0.026432478
     0.006113221  5.167159814  0.024403576     0.000179553  0.193673668 -0.030482857
     1.666051628  2.002697847 12.734009213    -0.000176528 -0.000371058  0.078611316
  length of vectors
     4.947871826  5.167221056 12.997750472     0.203887534  0.196057967  0.078612390

VASP's OUTCAR for polymorph S639, relaxed in r2SCAN+D3(BJ)
  FREE ENERGIE OF THE ION-ELECTRON SYSTEM (eV)
  ---------------------------------------------------
  free  energy   TOTEN  =      -187.00884934 eV
  energy  without entropy=     -187.00884934  energy(sigma->0) =     -187.00884934
 Edisp (eV)   -0.88418
  in kB      -5.79298    -6.07998    -6.23434     0.03684     0.11386     0.17745
  external pressure =       -6.04 kB  Pullay stress =        0.00 kB
 VOLUME and BASIS-vectors are now :
 -----------------------------------------------------------------------------
  energy-cutoff  :      600.00
  volume of cell :      341.55
      direct lattice vectors                 reciprocal lattice vectors
     5.018476780  0.001174497  0.003259582     0.199241657  0.000202596  0.033787368
    -0.006793368  5.206457500  0.008840977    -0.000058298  0.192034185  0.020561330
    -2.214634036 -1.399871205 13.067929919    -0.000049658 -0.000129969  0.076500876
  length of vectors
     5.018477976  5.206469439 13.327979430     0.202086282  0.193131820  0.076501002

VASP's OUTCAR for polymorph S639, relaxed in r2SCAN+D4
  FREE ENERGIE OF THE ION-ELECTRON SYSTEM (eV)
  ---------------------------------------------------
  free  energy   TOTEN  =      -186.96983804 eV
  energy  without entropy=     -186.96983804  energy(sigma->0) =     -186.96983804
  Edisp (eV):   -0.84085
  in kB      -6.49532    -7.02270    -6.75081     0.03295     0.16165     0.02665
  external pressure =       -6.76 kB  Pullay stress =        0.00 kB
 VOLUME and BASIS-vectors are now :
 -----------------------------------------------------------------------------
  energy-cutoff  :      600.00
  volume of cell :      343.30
      direct lattice vectors                 reciprocal lattice vectors
     5.032187777  0.002908406  0.006555777     0.198676913  0.000101130  0.033584883
    -0.005007791  5.207676434  0.013943178    -0.000137437  0.191969653  0.020330608
    -2.212637934 -1.388245313 13.093404629    -0.000099330 -0.000204479  0.076335864
  length of vectors
     5.032192887  5.207697508 13.351413276     0.201495584  0.193043260  0.076336202

VASP's OUTCAR for polymorph S639, relaxed in r2SCAN+rVV10
  FREE ENERGIE OF THE ION-ELECTRON SYSTEM (eV)
  ---------------------------------------------------
  free  energy   TOTEN  =      -179.30339570 eV
  energy  without entropy=     -179.30339570  energy(sigma->0) =     -179.30339570
  in kB      -6.73961    -6.53175    -6.31803    -0.05093    -0.11919     0.12730
  external pressure =       -6.53 kB  Pullay stress =        0.00 kB
 VOLUME and BASIS-vectors are now :
 -----------------------------------------------------------------------------
  energy-cutoff  :      600.00
  volume of cell :      330.63
      direct lattice vectors                 reciprocal lattice vectors
     4.961026451 -0.007232390  0.011219136     0.201647742 -0.000150106 -0.033948020
    -0.000330825  5.171496754 -0.024831558     0.000331750  0.193261464 -0.022111975
     2.170342080  1.470521460 12.885106257    -0.000174937  0.000372575  0.077595929
  length of vectors
     4.961044409  5.171556380 13.149098120     0.204485458  0.194522603  0.077597021

VASP's OUTCAR for polymorph S659, relaxed in r2SCAN+D3(BJ)
  FREE ENERGIE OF THE ION-ELECTRON SYSTEM (eV)
  ---------------------------------------------------
  free  energy   TOTEN  =      -187.00358806 eV
  energy  without entropy=     -187.00358806  energy(sigma->0) =     -187.00358806
 Edisp (eV)   -0.90124
  in kB      -6.92035    -7.11052    -7.28091     0.20438    -0.16111    -0.05152
  external pressure =       -7.10 kB  Pullay stress =        0.00 kB
 VOLUME and BASIS-vectors are now :
 -----------------------------------------------------------------------------
  energy-cutoff  :      600.00
  volume of cell :      333.48
      direct lattice vectors                 reciprocal lattice vectors
     4.973346077  0.005425777  0.001883821     0.201062235  0.001507184  0.021096752
    -0.039316900  5.222284426  0.001621218    -0.000218670  0.191477424  0.025802926
    -1.334129341 -1.731615848 12.838606411    -0.000029474 -0.000024400  0.077883720
  length of vectors
     4.973349393  5.222432678 13.023371649     0.202171628  0.193208289  0.077883729

VASP's OUTCAR for polymorph S659, relaxed in r2SCAN+D4
  FREE ENERGIE OF THE ION-ELECTRON SYSTEM (eV)
  ---------------------------------------------------
  free  energy   TOTEN  =      -186.96242420 eV
  energy  without entropy=     -186.96242420  energy(sigma->0) =     -186.96242420
  Edisp (eV):   -0.87319
  in kB      -4.67336    -4.54686    -4.76659    -0.12168     0.02237     0.00701
  external pressure =       -4.66 kB  Pullay stress =        0.00 kB
 VOLUME and BASIS-vectors are now :
 -----------------------------------------------------------------------------
  energy-cutoff  :      600.00
  volume of cell :      328.70
      direct lattice vectors                 reciprocal lattice vectors
     4.950234493  0.003731275  0.002386723     0.201999205  0.001574111  0.021239917
    -0.040896294  5.211773721  0.002688726    -0.000157133  0.191858629  0.025964529
    -1.326030898 -1.725057805 12.738873702    -0.000037813 -0.000040789  0.078490416
  length of vectors
     4.950236475  5.211934867 12.923354269     0.203118908  0.193607632  0.078490436

VASP's OUTCAR for polymorph S659, relaxed in r2SCAN+rVV10
  FREE ENERGIE OF THE ION-ELECTRON SYSTEM (eV)
  ---------------------------------------------------
  free  energy   TOTEN  =      -179.31804978 eV
  energy  without entropy=     -179.31804978  energy(sigma->0) =     -179.31804978
  in kB      -6.82506    -6.45940    -6.48507    -0.00455    -0.18056    -0.01953
  external pressure =       -6.59 kB  Pullay stress =        0.00 kB
 VOLUME and BASIS-vectors are now :
 -----------------------------------------------------------------------------
  energy-cutoff  :      600.00
  volume of cell :      320.95
      direct lattice vectors                 reciprocal lattice vectors
     4.910874655 -0.003428098 -0.017621471     0.203705549  0.001511079  0.020840286
    -0.040778803  5.183941884  0.022721595     0.000232101  0.192786097  0.027178680
    -1.276299544 -1.775362516 12.604050166     0.000284378 -0.000345427  0.079319717
  length of vectors
     4.910907467  5.184152066 12.792299762     0.204774392  0.194692613  0.079320979
